# A comparison of methods: KRbTa3AuO9

The nominal charges in KRbTa3AuO9 are K +1, Rb +1, Ta +5, Au +1 and O -2.

VASP's OUTCAR for polymorph F1, relaxed in r2SCAN+D3(BJ)
  FREE ENERGIE OF THE ION-ELECTRON SYSTEM (eV)
  ---------------------------------------------------
  free  energy   TOTEN  =     -1291.54854114 eV
  energy  without entropy=    -1291.54854114  energy(sigma->0) =    -1291.54854114
 Edisp (eV)   -5.80516
  in kB      -1.79659    -1.95801    -1.94028    -0.03349    -0.10069    -0.04312
  external pressure =       -1.90 kB  Pullay stress =        0.00 kB
 VOLUME and BASIS-vectors are now :
 -----------------------------------------------------------------------------
  energy-cutoff  :      600.00
  volume of cell :      938.70
      direct lattice vectors                 reciprocal lattice vectors
     9.494407146 -0.008318178 -0.005437844     0.105283436 -0.056559060  0.013659658
     4.707325076  8.762394611 -0.000772991     0.000084047  0.114076454 -0.027756305
     0.010912534  2.744227247 11.278613233     0.000050767 -0.000019451  0.088668066
  length of vectors
     9.494412347  9.946781856 11.607670685     0.120291793  0.117404672  0.088668083

VASP's OUTCAR for polymorph F1, relaxed in r2SCAN+D4
  FREE ENERGIE OF THE ION-ELECTRON SYSTEM (eV)
  ---------------------------------------------------
  free  energy   TOTEN  =     -1289.36409818 eV
  energy  without entropy=    -1289.36409818  energy(sigma->0) =    -1289.36409818
  Edisp (eV):   -3.59613
  in kB      -1.78020    -1.63119    -1.81767    -0.02942    -0.00209     0.01700
  external pressure =       -1.74 kB  Pullay stress =        0.00 kB
 VOLUME and BASIS-vectors are now :
 -----------------------------------------------------------------------------
  energy-cutoff  :      600.00
  volume of cell :      943.82
      direct lattice vectors                 reciprocal lattice vectors
     9.509693256 -0.027819621 -0.014607170     0.105012623 -0.056199121  0.013778811
     4.696902610  8.776517444 -0.000108619     0.000290176  0.113784774 -0.027792203
    -0.005588850  2.758347201 11.292962069     0.000135834 -0.000071598  0.088568282
  length of vectors
     9.509745166  9.954303219 11.624951734     0.119899324  0.117130122  0.088568415

VASP's OUTCAR for polymorph F1, relaxed in r2SCAN+rVV10
  FREE ENERGIE OF THE ION-ELECTRON SYSTEM (eV)
  ---------------------------------------------------
  free  energy   TOTEN  =     -1269.22375598 eV
  energy  without entropy=    -1269.22375598  energy(sigma->0) =    -1269.22375598
  in kB      -1.64357    -1.57108    -2.00799     0.01993    -0.08025    -0.02449
  external pressure =       -1.74 kB  Pullay stress =        0.00 kB
 VOLUME and BASIS-vectors are now :
 -----------------------------------------------------------------------------
  energy-cutoff  :      600.00
  volume of cell :      936.55
      direct lattice vectors                 reciprocal lattice vectors
     9.483634520 -0.023716242  0.009221012     0.105572642  0.056432639  0.013666166
    -4.687747837  8.771913946 -0.009097508     0.000258586  0.114167108  0.027684632
     0.001957524 -2.733972934 11.274460191    -0.000086136  0.000045969  0.088707204
  length of vectors
     9.483668657  9.945930666 11.601209611     0.120486471  0.117476101  0.088707258

VASP's OUTCAR for polymorph S25, relaxed in r2SCAN+D3(BJ)
  FREE ENERGIE OF THE ION-ELECTRON SYSTEM (eV)
  ---------------------------------------------------
  free  energy   TOTEN  =     -1291.48790901 eV
  energy  without entropy=    -1291.48790901  energy(sigma->0) =    -1291.48790901
 Edisp (eV)   -5.76997
  in kB      -1.80019    -1.72570    -1.71976    -0.03012    -0.03154    -0.02957
  external pressure =       -1.75 kB  Pullay stress =        0.00 kB
 VOLUME and BASIS-vectors are now :
 -----------------------------------------------------------------------------
  energy-cutoff  :      600.00
  volume of cell :      943.03
      direct lattice vectors                 reciprocal lattice vectors
     9.637153843 -0.009204702  0.002262006     0.103813480  0.054063338  0.013772998
    -4.562485708  8.761093022 -0.000465342     0.000103439  0.114196152  0.023997682
    -0.259736598 -2.348003672 11.174406378    -0.000021010 -0.000006188  0.089488424
  length of vectors
     9.637158504  9.877906002 11.421380926     0.117854905  0.116690447  0.089488426

VASP's OUTCAR for polymorph S25, relaxed in r2SCAN+D4
  FREE ENERGIE OF THE ION-ELECTRON SYSTEM (eV)
  ---------------------------------------------------
  free  energy   TOTEN  =     -1289.32440868 eV
  energy  without entropy=    -1289.32440868  energy(sigma->0) =    -1289.32440868
  Edisp (eV):   -3.58438
  in kB      -2.18017    -2.04939    -2.02952    -0.13080    -0.06441     0.04538
  external pressure =       -2.09 kB  Pullay stress =        0.00 kB
 VOLUME and BASIS-vectors are now :
 -----------------------------------------------------------------------------
  energy-cutoff  :      600.00
  volume of cell :      947.47
      direct lattice vectors                 reciprocal lattice vectors
     9.646227832 -0.026058960  0.011189952     0.103797896  0.054153725  0.013675993
    -4.582093606  8.784869373 -0.008900435     0.000280127  0.114002518  0.024004977
    -0.245527177 -2.357159096 11.197296680    -0.000103507  0.000036499  0.089312684
  length of vectors
     9.646269521  9.908056870 11.445345584     0.117871379  0.116502753  0.089312752

VASP's OUTCAR for polymorph S25, relaxed in r2SCAN+rVV10
  FREE ENERGIE OF THE ION-ELECTRON SYSTEM (eV)
  ---------------------------------------------------
  free  energy   TOTEN  =     -1269.11934369 eV
  energy  without entropy=    -1269.11934369  energy(sigma->0) =    -1269.11934369
  in kB      -1.73386    -1.75626    -1.90374    -0.07560     0.20324     0.06400
  external pressure =       -1.80 kB  Pullay stress =        0.00 kB
 VOLUME and BASIS-vectors are now :
 -----------------------------------------------------------------------------
  energy-cutoff  :      600.00
  volume of cell :      941.36
      direct lattice vectors                 reciprocal lattice vectors
     9.631343986  0.021607230 -0.005137365     0.103713408  0.054207018  0.013775273
    -4.571012231  8.744332408  0.005159049    -0.000243405  0.114218353  0.024063356
    -0.253212538 -2.352498636 11.163733238     0.000047840 -0.000027838  0.089570989
  length of vectors
     9.631369594  9.866991877 11.411717935     0.117833060  0.116725904  0.089571006

VASP's OUTCAR for polymorph S45, relaxed in r2SCAN+D3(BJ)
  FREE ENERGIE OF THE ION-ELECTRON SYSTEM (eV)
  ---------------------------------------------------
  free  energy   TOTEN  =     -1291.41310303 eV
  energy  without entropy=    -1291.41310303  energy(sigma->0) =    -1291.41310303
 Edisp (eV)   -5.77529
  in kB      -1.74174    -1.66194    -1.71475    -0.03883     0.00052     0.02742
  external pressure =       -1.71 kB  Pullay stress =        0.00 kB
 VOLUME and BASIS-vectors are now :
 -----------------------------------------------------------------------------
  energy-cutoff  :      600.00
  volume of cell :      942.16
      direct lattice vectors                 reciprocal lattice vectors
     9.644603056 -0.008383298  0.003674648     0.103726823  0.054371714  0.014091689
    -4.570138367  8.719052746 -0.001696599     0.000090434  0.114743511  0.024418247
    -0.272537113 -2.385131601 11.208954663    -0.000033991 -0.000000457  0.089213462
  length of vectors
     9.644607400  9.844188558 11.463149387     0.117958097  0.117312967  0.089213468

VASP's OUTCAR for polymorph S45, relaxed in r2SCAN+D4
  FREE ENERGIE OF THE ION-ELECTRON SYSTEM (eV)
  ---------------------------------------------------
  free  energy   TOTEN  =     -1289.24580129 eV
  energy  without entropy=    -1289.24580129  energy(sigma->0) =    -1289.24580129
  Edisp (eV):   -3.58574
  in kB      -1.62657    -1.49193    -1.51957    -0.18634    -0.01129     0.08383
  external pressure =       -1.55 kB  Pullay stress =        0.00 kB
 VOLUME and BASIS-vectors are now :
 -----------------------------------------------------------------------------
  energy-cutoff  :      600.00
  volume of cell :      946.64
      direct lattice vectors                 reciprocal lattice vectors
     9.654015749 -0.024210216  0.013723299     0.103700484  0.054436458  0.013976886
    -4.588896106  8.744151853 -0.009294167     0.000252491  0.114520603  0.024412368
    -0.257219772 -2.393149958 11.229141147    -0.000126525  0.000028259  0.089057130
  length of vectors
     9.654055860  9.875132681 11.484203918     0.117951141  0.117093963  0.089057224

VASP's OUTCAR for polymorph S45, relaxed in r2SCAN+rVV10
  FREE ENERGIE OF THE ION-ELECTRON SYSTEM (eV)
  ---------------------------------------------------
  free  energy   TOTEN  =     -1269.03857022 eV
  energy  without entropy=    -1269.03857022  energy(sigma->0) =    -1269.03857022
  in kB      -1.72868    -1.74541    -1.76034    -0.12275     0.08082     0.01652
  external pressure =       -1.74 kB  Pullay stress =        0.00 kB
 VOLUME and BASIS-vectors are now :
 -----------------------------------------------------------------------------
  energy-cutoff  :      600.00
  volume of cell :      940.37
      direct lattice vectors                 reciprocal lattice vectors
     9.638968205  0.014206289 -0.009533324     0.103679128  0.054462774  0.014007010
    -4.572740677  8.705297022 -0.001203246    -0.000145096  0.114799740  0.024367349
    -0.264137273 -2.377638815 11.199986987     0.000088235  0.000058691  0.089300359
  length of vectors
     9.638983388  9.833216919 11.452626046     0.117948089  0.117357441  0.089300421

VASP's OUTCAR for polymorph S91, relaxed in r2SCAN+D3(BJ)
  FREE ENERGIE OF THE ION-ELECTRON SYSTEM (eV)
  ---------------------------------------------------
  free  energy   TOTEN  =     -1291.30871835 eV
  energy  without entropy=    -1291.30871835  energy(sigma->0) =    -1291.30871835
 Edisp (eV)   -5.79048
  in kB      -1.56238    -1.54069    -1.52948    -0.05672    -0.02686    -0.01227
  external pressure =       -1.54 kB  Pullay stress =        0.00 kB
 VOLUME and BASIS-vectors are now :
 -----------------------------------------------------------------------------
  energy-cutoff  :      600.00
  volume of cell :      939.66
      direct lattice vectors                 reciprocal lattice vectors
     9.663489620 -0.009124580  0.005303172     0.103525616  0.054034491  0.014014779
    -4.544124278  8.706787855 -0.002396398     0.000095160  0.114909275  0.024309673
    -0.278955130 -2.363571604 11.173447076    -0.000049115 -0.000001001  0.089496458
  length of vectors
     9.663495383  9.821263969 11.424106365     0.117616723  0.117452589  0.089496471

VASP's OUTCAR for polymorph S91, relaxed in r2SCAN+D4
  FREE ENERGIE OF THE ION-ELECTRON SYSTEM (eV)
  ---------------------------------------------------
  free  energy   TOTEN  =     -1289.13450315 eV
  energy  without entropy=    -1289.13450315  energy(sigma->0) =    -1289.13450315
  Edisp (eV):   -3.59339
  in kB      -1.51032    -1.43956    -1.43747    -0.18525    -0.03605     0.06569
  external pressure =       -1.46 kB  Pullay stress =        0.00 kB
 VOLUME and BASIS-vectors are now :
 -----------------------------------------------------------------------------
  energy-cutoff  :      600.00
  volume of cell :      944.15
      direct lattice vectors                 reciprocal lattice vectors
     9.673349738 -0.026470414  0.014900762     0.103503472  0.054116455  0.013905455
    -4.564379154  8.732371722 -0.009774195     0.000276397  0.114688102  0.024304515
    -0.263905595 -2.371481184 11.193542574    -0.000137542  0.000028106  0.089339934
  length of vectors
     9.673397432  9.853322713 11.445041045     0.117621941  0.117235432  0.089340044

VASP's OUTCAR for polymorph S91, relaxed in r2SCAN+rVV10
  FREE ENERGIE OF THE ION-ELECTRON SYSTEM (eV)
  ---------------------------------------------------
  free  energy   TOTEN  =     -1268.93976084 eV
  energy  without entropy=    -1268.93976084  energy(sigma->0) =    -1268.93976084
  in kB      -1.67662    -1.66749    -1.80643    -0.12668     0.06453     0.08965
  external pressure =       -1.72 kB  Pullay stress =        0.00 kB
 VOLUME and BASIS-vectors are now :
 -----------------------------------------------------------------------------
  energy-cutoff  :      600.00
  volume of cell :      938.00
      direct lattice vectors                 reciprocal lattice vectors
     9.656448344  0.019051964 -0.009580245     0.103464751  0.054160985  0.013976361
    -4.549763078  8.690453002  0.004050679    -0.000202667  0.114951360  0.024321812
    -0.271371632 -2.363090108 11.166331710     0.000088842  0.000004768  0.089558093
  length of vectors
     9.656471891  9.809400280 11.416864775     0.117616774  0.117496412  0.089558137

VASP's OUTCAR for polymorph S195, relaxed in r2SCAN+D3(BJ)
  FREE ENERGIE OF THE ION-ELECTRON SYSTEM (eV)
  ---------------------------------------------------
  free  energy   TOTEN  =     -1291.08402576 eV
  energy  without entropy=    -1291.08402576  energy(sigma->0) =    -1291.08402576
 Edisp (eV)   -5.77222
  in kB      -1.55061    -1.53903    -1.48187     0.08379    -0.00071    -0.01991
  external pressure =       -1.52 kB  Pullay stress =        0.00 kB
 VOLUME and BASIS-vectors are now :
 -----------------------------------------------------------------------------
  energy-cutoff  :      600.00
  volume of cell :      942.10
      direct lattice vectors                 reciprocal lattice vectors
     9.536189864  0.005114653 -0.001723035     0.104837583  0.053706844  0.014964598
    -4.523595563  8.830178753  0.000119930    -0.000055600  0.113219122  0.028359466
    -0.161269493 -2.801769765 11.185152500     0.000016150  0.000007059  0.089406236
  length of vectors
     9.536191392  9.921440099 11.531849726     0.118740402  0.116716888  0.089406238

VASP's OUTCAR for polymorph S195, relaxed in r2SCAN+D4
  FREE ENERGIE OF THE ION-ELECTRON SYSTEM (eV)
  ---------------------------------------------------
  free  energy   TOTEN  =     -1288.90352861 eV
  energy  without entropy=    -1288.90352861  energy(sigma->0) =    -1288.90352861
  Edisp (eV):   -3.56933
  in kB      -1.50698    -1.42084    -1.33324     0.10677    -0.01146    -0.06549
  external pressure =       -1.42 kB  Pullay stress =        0.00 kB
 VOLUME and BASIS-vectors are now :
 -----------------------------------------------------------------------------
  energy-cutoff  :      600.00
  volume of cell :      946.50
      direct lattice vectors                 reciprocal lattice vectors
     9.550081385  0.014705041 -0.008411797     0.104641993  0.053509342  0.015026764
    -4.521306144  8.841346017  0.001589141    -0.000149069  0.113023625  0.028340575
    -0.172162556 -2.809074567 11.201823707     0.000078600  0.000024148  0.089278442
  length of vectors
     9.550096411  9.930337918 11.549952131     0.118486286  0.116522745  0.089278480

VASP's OUTCAR for polymorph S195, relaxed in r2SCAN+rVV10
  FREE ENERGIE OF THE ION-ELECTRON SYSTEM (eV)
  ---------------------------------------------------
  free  energy   TOTEN  =     -1268.73217358 eV
  energy  without entropy=    -1268.73217358  energy(sigma->0) =    -1268.73217358
  in kB      -1.11307    -1.15897    -1.16469    -0.10450    -0.01763     0.08550
  external pressure =       -1.15 kB  Pullay stress =        0.00 kB
 VOLUME and BASIS-vectors are now :
 -----------------------------------------------------------------------------
  energy-cutoff  :      600.00
  volume of cell :      940.39
      direct lattice vectors                 reciprocal lattice vectors
     9.529141821  0.000729388  0.002690181     0.104932921  0.053816167  0.014890064
    -4.525658848  8.828810166 -0.016260297    -0.000016628  0.113308918  0.028177863
    -0.160573276 -2.780752183 11.181875483    -0.000025269  0.000151823  0.089467829
  length of vectors
     9.529142229  9.921176410 11.523571747     0.118864679  0.116760024  0.089467961

VASP's OUTCAR for polymorph S281, relaxed in r2SCAN+D3(BJ)
  FREE ENERGIE OF THE ION-ELECTRON SYSTEM (eV)
  ---------------------------------------------------
  free  energy   TOTEN  =     -1290.92590347 eV
  energy  without entropy=    -1290.92590347  energy(sigma->0) =    -1290.92590347
 Edisp (eV)   -5.74905
  in kB      -1.66227    -1.48967    -1.55734     0.09465    -0.00513    -0.01225
  external pressure =       -1.57 kB  Pullay stress =        0.00 kB
 VOLUME and BASIS-vectors are now :
 -----------------------------------------------------------------------------
  energy-cutoff  :      600.00
  volume of cell :      946.77
      direct lattice vectors                 reciprocal lattice vectors
     9.531579307  0.010663677 -0.006675047     0.104864148  0.054812906  0.015798123
    -4.558143365  8.720119531  0.000679073    -0.000108408  0.114618456  0.028307945
    -0.245323540 -2.812103890 11.385227951     0.000061487  0.000025300  0.087840686
  length of vectors
     9.531587609  9.839570927 11.729941492     0.119375563  0.118062450  0.087840711

VASP's OUTCAR for polymorph S281, relaxed in r2SCAN+D4
  FREE ENERGIE OF THE ION-ELECTRON SYSTEM (eV)
  ---------------------------------------------------
  free  energy   TOTEN  =     -1288.76097898 eV
  energy  without entropy=    -1288.76097898  energy(sigma->0) =    -1288.76097898
  Edisp (eV):   -3.56166
  in kB      -1.73829    -1.69602    -1.81887    -0.00838    -0.02483    -0.00935
  external pressure =       -1.75 kB  Pullay stress =        0.00 kB
 VOLUME and BASIS-vectors are now :
 -----------------------------------------------------------------------------
  energy-cutoff  :      600.00
  volume of cell :      951.33
      direct lattice vectors                 reciprocal lattice vectors
     9.543696516  0.024357559 -0.014391660     0.104665897  0.054561956  0.015880987
    -4.551406859  8.730742899  0.000672146    -0.000249294  0.114405652  0.028311711
    -0.258887183 -2.822809524 11.404496941     0.000132096  0.000062111  0.087703081
  length of vectors
     9.543738450  9.845871034 11.751503166     0.119097283  0.117856982  0.087703203

VASP's OUTCAR for polymorph S281, relaxed in r2SCAN+rVV10
  FREE ENERGIE OF THE ION-ELECTRON SYSTEM (eV)
  ---------------------------------------------------
  free  energy   TOTEN  =     -1268.57173452 eV
  energy  without entropy=    -1268.57173452  energy(sigma->0) =    -1268.57173452
  in kB      -1.75475    -1.87225    -1.86324     0.12449    -0.01485    -0.03862
  external pressure =       -1.83 kB  Pullay stress =        0.00 kB
 VOLUME and BASIS-vectors are now :
 -----------------------------------------------------------------------------
  energy-cutoff  :      600.00
  volume of cell :      945.08
      direct lattice vectors                 reciprocal lattice vectors
     9.519756844 -0.009595880  0.009712988     0.105083932  0.054869271  0.015755797
    -4.553445652  8.724666937 -0.014098990     0.000086905  0.114708401  0.028149609
    -0.248341575 -2.794312599 11.387465923    -0.000089524  0.000095221  0.087837264
  length of vectors
     9.519766635  9.841436848 11.727925502     0.119588941  0.118111919  0.087837361

VASP's OUTCAR for polymorph S847, relaxed in r2SCAN+D3(BJ)
  FREE ENERGIE OF THE ION-ELECTRON SYSTEM (eV)
  ---------------------------------------------------
  free  energy   TOTEN  =      -645.38982931 eV
  energy  without entropy=     -645.38982931  energy(sigma->0) =     -645.38982931
 Edisp (eV)   -2.82818
  in kB      -1.61969    -1.65069    -1.65396    -0.03519     0.01414    -0.00420
  external pressure =       -1.64 kB  Pullay stress =        0.00 kB
 VOLUME and BASIS-vectors are now :
 -----------------------------------------------------------------------------
  energy-cutoff  :      600.00
  volume of cell :      480.07
      direct lattice vectors                 reciprocal lattice vectors
     7.685140144 -0.000694473  0.001133768     0.130117827  0.040259314  0.047822712
    -2.407324759  7.781816346 -0.001144212     0.000001138  0.128515496  0.071003614
    -1.578185864 -4.435268645  8.027796178    -0.000018376  0.000012632  0.124570555
  length of vectors
     7.685140259  8.145666299  9.306330644     0.144355371  0.146825563  0.124570557

VASP's OUTCAR for polymorph S847, relaxed in r2SCAN+D4
  FREE ENERGIE OF THE ION-ELECTRON SYSTEM (eV)
  ---------------------------------------------------
  free  energy   TOTEN  =      -644.31477012 eV
  energy  without entropy=     -644.31477012  energy(sigma->0) =     -644.31477012
  Edisp (eV):   -1.74119
  in kB      -1.64162    -1.67753    -1.67984    -0.03947     0.01497     0.00590
  external pressure =       -1.67 kB  Pullay stress =        0.00 kB
 VOLUME and BASIS-vectors are now :
 -----------------------------------------------------------------------------
  energy-cutoff  :      600.00
  volume of cell :      482.54
      direct lattice vectors                 reciprocal lattice vectors
     7.702024640 -0.004596533  0.004071961     0.129834785  0.040255482  0.047721905
    -2.416564447  7.797090854 -0.002546464     0.000039061  0.128288234  0.070931726
    -1.576333995 -4.442972279  8.036497608    -0.000065773  0.000020253  0.124430610
  length of vectors
     7.702027088  8.162990628  9.317195143     0.144065802  0.146591890  0.124430630

VASP's OUTCAR for polymorph S847, relaxed in r2SCAN+rVV10
  FREE ENERGIE OF THE ION-ELECTRON SYSTEM (eV)
  ---------------------------------------------------
  free  energy   TOTEN  =      -634.16888462 eV
  energy  without entropy=     -634.16888462  energy(sigma->0) =     -634.16888462
  in kB      -2.05721    -1.99594    -1.80079     0.30703    -0.05936    -0.03024
  external pressure =       -1.95 kB  Pullay stress =        0.00 kB
 VOLUME and BASIS-vectors are now :
 -----------------------------------------------------------------------------
  energy-cutoff  :      600.00
  volume of cell :      479.06
      direct lattice vectors                 reciprocal lattice vectors
     7.677919595  0.002587654  0.002892160     0.130211980  0.040338723  0.047890023
    -2.406979511  7.775894531 -0.005263877    -0.000070080  0.128628909  0.070956664
    -1.579817690 -4.427844871  8.025153743    -0.000046973  0.000069833  0.124637488
  length of vectors
     7.677920575  8.139908712  9.300791726     0.144484693  0.146902176  0.124637516

VASP's OUTCAR for Au2O3, relaxed in r2SCAN+D3(BJ)
  FREE ENERGIE OF THE ION-ELECTRON SYSTEM (eV)
  ---------------------------------------------------
  free  energy   TOTEN  =      -238.21267765 eV
  energy  without entropy=     -238.21267765  energy(sigma->0) =     -238.21267765
 Edisp (eV)   -1.22085
  in kB      -1.54347    -1.50473    -1.31037     0.00000     0.00000     0.00000
  external pressure =       -1.45 kB  Pullay stress =        0.00 kB
 VOLUME and BASIS-vectors are now :
 -----------------------------------------------------------------------------
  energy-cutoff  :      600.00
  volume of cell :      130.52
      direct lattice vectors                 reciprocal lattice vectors
    -0.000000000  0.000000000  3.859817618    -0.094989248 -0.077831107  0.259079599
    -5.263753635  0.000000000 -1.929908809    -0.189978496  0.000000000  0.000000000
     0.000000000 -6.424166633 -1.929908809    -0.000000000 -0.155662214  0.000000000
  length of vectors
     3.859817618  5.606393702  6.707791360     0.286710441  0.189978496  0.155662214

VASP's OUTCAR for Au2O3, relaxed in r2SCAN+D4
  FREE ENERGIE OF THE ION-ELECTRON SYSTEM (eV)
  ---------------------------------------------------
  free  energy   TOTEN  =      -238.06700090 eV
  energy  without entropy=     -238.06700090  energy(sigma->0) =     -238.06700090
  Edisp (eV):   -1.07165
  in kB      -1.53366    -1.48304    -1.16218     0.00000     0.00000     0.00000
  external pressure =       -1.39 kB  Pullay stress =        0.00 kB
 VOLUME and BASIS-vectors are now :
 -----------------------------------------------------------------------------
  energy-cutoff  :      600.00
  volume of cell :      130.91
      direct lattice vectors                 reciprocal lattice vectors
    -0.000000000  0.000000000  3.868674372    -0.094957185 -0.077802200  0.258486475
    -5.265530978  0.000000000 -1.934337186    -0.189914370  0.000000000 -0.000000000
    -0.000000000 -6.426553461 -1.934337186    -0.000000000 -0.155604401  0.000000000
  length of vectors
     3.868674372  5.609587938  6.711352303     0.286156088  0.189914370  0.155604401

VASP's OUTCAR for Au2O3, relaxed in r2SCAN+rVV10
  FREE ENERGIE OF THE ION-ELECTRON SYSTEM (eV)
  ---------------------------------------------------
  free  energy   TOTEN  =      -233.91463117 eV
  energy  without entropy=     -233.91463117  energy(sigma->0) =     -233.91463117
  in kB      -2.61333    -2.68859    -3.01423     0.00000     0.00000     0.00000
  external pressure =       -2.77 kB  Pullay stress =        0.00 kB
 VOLUME and BASIS-vectors are now :
 -----------------------------------------------------------------------------
  energy-cutoff  :      600.00
  volume of cell :      130.12
      direct lattice vectors                 reciprocal lattice vectors
     0.000000000  0.000000000  3.846237299    -0.094954459 -0.077826646  0.259994359
    -5.265682151  0.000000000 -1.923118650    -0.189908918  0.000000000  0.000000000
    -0.000000000 -6.424534828 -1.923118650    -0.000000000 -0.155653293  0.000000000
  length of vectors
     3.846237299  5.605871373  6.706193637     0.287524612  0.189908918  0.155653293

VASP's OUTCAR for K2Ta4O11, relaxed in r2SCAN+D3(BJ)
  FREE ENERGIE OF THE ION-ELECTRON SYSTEM (eV)
  ---------------------------------------------------
  free  energy   TOTEN  =      -681.57698368 eV
  energy  without entropy=     -681.57698368  energy(sigma->0) =     -681.57698368
 Edisp (eV)   -3.63021
  in kB      -1.91404    -1.91404    -2.54650     0.00000    -0.00000     0.00000
  external pressure =       -2.12 kB  Pullay stress =        0.00 kB
 VOLUME and BASIS-vectors are now :
 -----------------------------------------------------------------------------
  energy-cutoff  :      600.00
  volume of cell :      418.20
      direct lattice vectors                 reciprocal lattice vectors
    -6.267467777  0.000000000 -0.000000000    -0.159554071 -0.092118586  0.054230138
     3.133733889 -5.427786312 -0.000000000    -0.000000000 -0.184237172  0.027115069
     3.133733889  1.809262104 12.293287241    -0.000000000 -0.000000000  0.081345207
  length of vectors
     6.267467777  6.267467777 12.814781646     0.192052710  0.186221810  0.081345207

VASP's OUTCAR for K2Ta4O11, relaxed in r2SCAN+D4
  FREE ENERGIE OF THE ION-ELECTRON SYSTEM (eV)
  ---------------------------------------------------
  free  energy   TOTEN  =      -680.13313327 eV
  energy  without entropy=     -680.13313327  energy(sigma->0) =     -680.13313327
  Edisp (eV):   -2.17767
  in kB      -1.85273    -1.85273    -2.55813     0.00000    -0.00000     0.00000
  external pressure =       -2.09 kB  Pullay stress =        0.00 kB
 VOLUME and BASIS-vectors are now :
 -----------------------------------------------------------------------------
  energy-cutoff  :      600.00
  volume of cell :      419.42
      direct lattice vectors                 reciprocal lattice vectors
    -6.273212157  0.000000000 -0.000000000    -0.159407968 -0.092034233  0.054171951
     3.136606079 -5.432761092 -0.000000000    -0.000000000 -0.184068466  0.027085976
     3.136606079  1.810920364 12.306491619    -0.000000000 -0.000000000  0.081257927
  length of vectors
     6.273212157  6.273212157 12.828385176     0.191874439  0.186050666  0.081257927

VASP's OUTCAR for K2Ta4O11, relaxed in r2SCAN+rVV10
  FREE ENERGIE OF THE ION-ELECTRON SYSTEM (eV)
  ---------------------------------------------------
  free  energy   TOTEN  =      -669.82577298 eV
  energy  without entropy=     -669.82577298  energy(sigma->0) =     -669.82577298
  in kB      -1.86403    -1.86403    -2.54545     0.00000    -0.00000    -0.00000
  external pressure =       -2.09 kB  Pullay stress =        0.00 kB
 VOLUME and BASIS-vectors are now :
 -----------------------------------------------------------------------------
  energy-cutoff  :      600.00
  volume of cell :      418.18
      direct lattice vectors                 reciprocal lattice vectors
    -6.266972699 -0.000000000  0.000000000    -0.159566676 -0.092125863  0.054224450
     3.133486350 -5.427357563 -0.000000000     0.000000000 -0.184251726  0.027112225
     3.133486350  1.809119188 12.294576816     0.000000000 -0.000000000  0.081336675
  length of vectors
     6.266972699  6.266972699 12.815938047     0.192065066  0.186235795  0.081336675

VASP's OUTCAR for RbTaO3, relaxed in r2SCAN+D3(BJ)
  FREE ENERGIE OF THE ION-ELECTRON SYSTEM (eV)
  ---------------------------------------------------
  free  energy   TOTEN  =      -400.21189895 eV
  energy  without entropy=     -400.21189895  energy(sigma->0) =     -400.21189895
 Edisp (eV)   -1.81833
  in kB      -0.98340    -0.95908    -1.11301     0.00000     0.00000    -0.07867
  external pressure =       -1.02 kB  Pullay stress =        0.00 kB
 VOLUME and BASIS-vectors are now :
 -----------------------------------------------------------------------------
  energy-cutoff  :      600.00
  volume of cell :      329.69
      direct lattice vectors                 reciprocal lattice vectors
     4.796737008 -4.250404972  0.004104312     0.104229119 -0.117635850  0.009825310
     4.796737008  4.250404972  0.004104312     0.104229119  0.117635850  0.009825310
    -0.762113311 -0.000000000  8.084670957    -0.000105827  0.000000000  0.123680896
  length of vectors
     6.408950397  6.408950397  8.120512372     0.157475202  0.157475202  0.123680941

VASP's OUTCAR for RbTaO3, relaxed in r2SCAN+D4
  FREE ENERGIE OF THE ION-ELECTRON SYSTEM (eV)
  ---------------------------------------------------
  free  energy   TOTEN  =      -399.41461611 eV
  energy  without entropy=     -399.41461611  energy(sigma->0) =     -399.41461611
  Edisp (eV):   -1.01298
  in kB      -1.65819    -1.66991    -1.66607     0.00000     0.00000     0.07879
  external pressure =       -1.66 kB  Pullay stress =        0.00 kB
 VOLUME and BASIS-vectors are now :
 -----------------------------------------------------------------------------
  energy-cutoff  :      600.00
  volume of cell :      331.63
      direct lattice vectors                 reciprocal lattice vectors
     4.801025279 -4.254744913  0.010853456     0.104122627 -0.117515858  0.009640771
     4.801025279  4.254744913  0.010853456     0.104122627  0.117515858  0.009640771
    -0.751430466 -0.000000000  8.115628481    -0.000278497  0.000000000  0.123193260
  length of vectors
     6.415046048  6.415046048  8.150341919     0.157303664  0.157303664  0.123193575

VASP's OUTCAR for RbTaO3, relaxed in r2SCAN+rVV10
  FREE ENERGIE OF THE ION-ELECTRON SYSTEM (eV)
  ---------------------------------------------------
  free  energy   TOTEN  =      -393.33853267 eV
  energy  without entropy=     -393.33853267  energy(sigma->0) =     -393.33853267
  in kB      -1.36848    -1.52556    -1.35933     0.00000     0.00000     0.08663
  external pressure =       -1.42 kB  Pullay stress =        0.00 kB
 VOLUME and BASIS-vectors are now :
 -----------------------------------------------------------------------------
  energy-cutoff  :      600.00
  volume of cell :      329.13
      direct lattice vectors                 reciprocal lattice vectors
     4.793844225 -4.250504125 -0.003513785     0.104307646 -0.117633105  0.009849149
     4.793844225  4.250504125 -0.003513785     0.104307646  0.117633105  0.009849149
    -0.762644348  0.000000000  8.076802704     0.000090757 -0.000000000  0.123819939
  length of vectors
     6.406851030  6.406851030  8.112728784     0.157526627  0.157526627  0.123819972

VASP's OUTCAR for Au, relaxed in r2SCAN+D3(BJ)
  FREE ENERGIE OF THE ION-ELECTRON SYSTEM (eV)
  ---------------------------------------------------
  free  energy   TOTEN  =       -50.19988964 eV
  energy  without entropy=      -50.19871625  energy(sigma->0) =      -50.19930295
 Edisp (eV)   -0.31225
  in kB      -0.00349    -0.00349    -0.00349     0.00000    -0.00000     0.00000
  external pressure =       -0.00 kB  Pullay stress =        0.00 kB
 VOLUME and BASIS-vectors are now :
 -----------------------------------------------------------------------------
  energy-cutoff  :      600.00
  volume of cell :       17.21
      direct lattice vectors                 reciprocal lattice vectors
     0.000000000  2.049154657  2.049154657    -0.244003057  0.244003057  0.244003057
     2.049154657  0.000000000  2.049154657     0.244003057 -0.244003057  0.244003057
     2.049154657  2.049154657  0.000000000     0.244003057  0.244003057 -0.244003057
  length of vectors
     2.897942308  2.897942308  2.897942308     0.422625691  0.422625691  0.422625691

VASP's OUTCAR for Au, relaxed in r2SCAN+D4
  FREE ENERGIE OF THE ION-ELECTRON SYSTEM (eV)
  ---------------------------------------------------
  free  energy   TOTEN  =       -50.11565613 eV
  energy  without entropy=      -50.11439969  energy(sigma->0) =      -50.11502791
  Edisp (eV):   -0.22613
  in kB       0.04073     0.04073     0.04073     0.00000     0.00000     0.00000
  external pressure =        0.04 kB  Pullay stress =        0.00 kB
 VOLUME and BASIS-vectors are now :
 -----------------------------------------------------------------------------
  energy-cutoff  :      600.00
  volume of cell :       17.33
      direct lattice vectors                 reciprocal lattice vectors
    -0.000000000  2.053960761  2.053960761    -0.243432109  0.243432109  0.243432109
     2.053960761  0.000000000  2.053960761     0.243432109 -0.243432109  0.243432109
     2.053960761  2.053960761  0.000000000     0.243432109  0.243432109 -0.243432109
  length of vectors
     2.904739165  2.904739165  2.904739165     0.421636781  0.421636781  0.421636781

VASP's OUTCAR for Au, relaxed in r2SCAN+rVV10
  FREE ENERGIE OF THE ION-ELECTRON SYSTEM (eV)
  ---------------------------------------------------
  free  energy   TOTEN  =       -49.42732937 eV
  energy  without entropy=      -49.42616347  energy(sigma->0) =      -49.42674642
  in kB      -0.28721    -0.28721    -0.28721    -0.00000    -0.00000    -0.00000
  external pressure =       -0.29 kB  Pullay stress =        0.00 kB
 VOLUME and BASIS-vectors are now :
 -----------------------------------------------------------------------------
  energy-cutoff  :      600.00
  volume of cell :       17.27
      direct lattice vectors                 reciprocal lattice vectors
    -0.000000000  2.051378530  2.051378530    -0.243738536  0.243738536  0.243738536
     2.051378530  0.000000000  2.051378530     0.243738536 -0.243738536  0.243738536
     2.051378530  2.051378530  0.000000000     0.243738536  0.243738536 -0.243738536
  length of vectors
     2.901087338  2.901087338  2.901087338     0.422167528  0.422167528  0.422167528

VASP's OUTCAR for O2 gas, relaxed in r2SCAN+D3(BJ)
  FREE ENERGIE OF THE ION-ELECTRON SYSTEM (eV)
  ---------------------------------------------------
  free  energy   TOTEN  =       -12.04109182 eV
  energy  without entropy=      -12.04109182  energy(sigma->0) =      -12.04109182
 Edisp (eV)   -0.00177
  in kB      -0.04019    -0.03436    -0.06121    -0.00009    -0.00224     0.00111
  external pressure =       -0.05 kB  Pullay stress =        0.00 kB
 VOLUME and BASIS-vectors are now :
 -----------------------------------------------------------------------------
  energy-cutoff  :      600.00
  volume of cell :     1634.34
      direct lattice vectors                 reciprocal lattice vectors
    11.284980000 -0.000000000 -0.000000000     0.088613360 -0.000000000 -0.000000000
     0.000000000 11.338940000  0.000000000     0.000000000  0.088191665 -0.000000000
     0.000000000  0.000000000 12.772320000    -0.000000000 -0.000000000  0.078294311
  length of vectors
    11.284980000 11.338940000 12.772320000     0.088613360  0.088191665  0.078294311

VASP's OUTCAR for O2 gas, relaxed in r2SCAN+D4
  FREE ENERGIE OF THE ION-ELECTRON SYSTEM (eV)
  ---------------------------------------------------
  free  energy   TOTEN  =       -12.04109732 eV
  energy  without entropy=      -12.04109732  energy(sigma->0) =      -12.04109732
  Edisp (eV):   -0.00178
  in kB      -0.04054    -0.03446    -0.06125    -0.00008    -0.00223     0.00109
  external pressure =       -0.05 kB  Pullay stress =        0.00 kB
 VOLUME and BASIS-vectors are now :
 -----------------------------------------------------------------------------
  energy-cutoff  :      600.00
  volume of cell :     1634.34
      direct lattice vectors                 reciprocal lattice vectors
    11.284980000 -0.000000000 -0.000000000     0.088613360 -0.000000000 -0.000000000
     0.000000000 11.338940000  0.000000000     0.000000000  0.088191665 -0.000000000
     0.000000000  0.000000000 12.772320000    -0.000000000 -0.000000000  0.078294311
  length of vectors
    11.284980000 11.338940000 12.772320000     0.088613360  0.088191665  0.078294311

VASP's OUTCAR for O2 gas, relaxed in r2SCAN+rVV10
  FREE ENERGIE OF THE ION-ELECTRON SYSTEM (eV)
  ---------------------------------------------------
  free  energy   TOTEN  =       -11.51832217 eV
  energy  without entropy=      -11.51832217  energy(sigma->0) =      -11.51832217
  in kB      -0.04017    -0.03443    -0.06015    -0.00006    -0.00220     0.00086
  external pressure =       -0.04 kB  Pullay stress =        0.00 kB
 VOLUME and BASIS-vectors are now :
 -----------------------------------------------------------------------------
  energy-cutoff  :      600.00
  volume of cell :     1634.34
      direct lattice vectors                 reciprocal lattice vectors
    11.284980000 -0.000000000 -0.000000000     0.088613360 -0.000000000 -0.000000000
     0.000000000 11.338940000  0.000000000     0.000000000  0.088191665 -0.000000000
     0.000000000  0.000000000 12.772320000     0.000000000 -0.000000000  0.078294311
  length of vectors
    11.284980000 11.338940000 12.772320000     0.088613360  0.088191665  0.078294311
